# Searches of neighbouring compositions: In3Ag3N4O16

DFT here is VASP in r²SCAN+rVV10. “The potential” is a learned interatomic potential.

InAgN5O15, as DFT relaxed it:
P1; a 7.038, b 7.329, c 12.654, α 99.3, β 97.6, γ 116.6
In 0.008 0.921 0.261
In 0.588 0.429 0.728
Ag 0.245 0.731 0.637
Ag 0.234 0.359 0.986
N 0.625 0.801 0.825
N 0.586 0.748 0.131
N 0.969 0.855 0.466
N 0.007 0.546 0.818
N 0.112 0.976 0.064
N 0.156 0.380 0.425
N 0.162 0.217 0.729
N 0.731 0.269 0.368
N 0.259 0.737 0.281
N 0.580 0.123 0.573
O 0.019 0.794 0.078
O 0.508 0.091 0.660
O 0.146 0.010 0.974
O 0.225 0.293 0.648
O 0.319 0.246 0.808
O 0.195 0.586 0.853
O 0.566 0.718 0.718
O 0.412 0.713 0.073
O 0.946 0.802 0.552
O 0.665 0.689 0.882
O 0.960 0.630 0.744
O 0.154 0.977 0.451
O 0.807 0.787 0.384
O 0.051 0.642 0.271
O 0.636 0.967 0.863
O 0.651 0.313 0.564
O 0.168 0.129 0.147
O 0.580 0.987 0.507
O 0.729 0.940 0.177
O 0.632 0.608 0.145
O 0.367 0.649 0.291
O 0.342 0.419 0.460
O 0.974 0.129 0.734
O 0.884 0.306 0.074
O 0.032 0.235 0.338
O 0.341 0.931 0.278
O 0.681 0.351 0.315
O 0.697 0.271 0.051
O 0.848 0.418 0.850
O 0.068 0.480 0.470
In has 8 O at 2.18–2.38 Å; Ag has 5 O at 2.30–2.73 Å; N has 1 or 3 O at 1.09–1.32 Å; O–O contacts of 1.21 Å.

The relaxation of InAgN5O15 on the coarser k-mesh, printed by the script:
step   energy/eV  volume/Å³  force/(eV/Å)  pressure/GPa  cycles
   1    -364.047    571.206        2.8196         0.662      21
   2  -364.05218    559.857        2.8623         1.015      12
   3  -364.12525    559.418        1.6506         0.346      13
   4  -364.10529    563.041        0.9071        -0.712      13
   5  -364.13129    563.923        0.7629        -0.559      13
   6  -364.14319    562.469        0.7154        -0.413      12
   7  -364.13079    560.016        0.3817         0.016      13
   8  -364.15191    560.855        0.3541         0.051      13
   9  -364.15202    562.415        0.1646        -0.186      12
  10  -364.16022     561.58        0.2606        -0.269      12
  11  -364.16033    561.666        0.0937        -0.091      12
  12  -364.16509    561.609         0.144        -0.133      12
  13  -364.16235    561.623        0.1843        -0.159      12
  14  -364.16566    562.231        0.1083        -0.213      13
  15   -364.1667    561.491        0.1138        -0.169      12
  16  -364.16793    561.562        0.0503        -0.113      12
  17  -364.16784    561.865        0.1184        -0.217      12
  18  -364.16926    561.367        0.0437        -0.196      12
  19  -364.16882     560.64        0.0724        -0.216      11
  20  -364.16936    559.983        0.0639        -0.165      12
  21  -364.16974    560.203        0.0672        -0.147      13
  22  -364.17038    560.281        0.0681        -0.154      12
  23  -364.17045    560.215        0.0905        -0.184      12
  24  -364.17112    560.166        0.1364        -0.196      12
  25  -364.17026    559.594        0.3965        -0.175      12
  26  -364.17115    560.269        0.2049        -0.115      12
  27  -364.17176    560.123        0.1238        -0.156      13
  28  -364.17158     560.06         0.167        -0.183      13
  29  -364.17181    560.182        0.0476         -0.17      13
  30  -364.17252    560.307        0.0873        -0.156      12
  31  -364.17269    560.155        0.0669        -0.139      14
  32  -364.17311    560.206         0.045        -0.158      13
  33  -364.17325    560.603        0.0557        -0.161      13
  34  -364.17334    560.976        0.0612        -0.176      13
  35  -364.17325    560.507        0.0159        -0.196      13

VASP's OSZICAR for InAgN5O15, on the final 4×4×2 k-mesh:
       N       E                     dE             d eps       ncg     rms          rms(c)
DAV:   1     0.451116030747E+04    0.45112E+04   -0.15948E+05 31180   0.414E+03
DAV:   2     0.527666801831E+03   -0.39835E+04   -0.36467E+04 30776   0.148E+03
DAV:   3    -0.364970779592E+03   -0.89264E+03   -0.83883E+03 31360   0.510E+02
DAV:   4    -0.484118156443E+03   -0.11915E+03   -0.11426E+03 31352   0.197E+02
DAV:   5    -0.496351930734E+03   -0.12234E+02   -0.11889E+02 31312   0.547E+01
DAV:   6    -0.497910494974E+03   -0.15586E+01   -0.15203E+01 31272   0.253E+01    0.433E+01
DAV:   7    -0.368225491910E+03    0.12969E+03   -0.63135E+01 28384   0.978E+01    0.253E+01
DAV:   8    -0.364994984069E+03    0.32305E+01   -0.21560E+01 31272   0.295E+01    0.193E+01
DAV:   9    -0.363894445339E+03    0.11005E+01   -0.61162E+00 30048   0.186E+01    0.132E+01
DAV:  10    -0.364136418546E+03   -0.24197E+00   -0.28711E+00 31016   0.126E+01    0.634E+00
DAV:  11    -0.364176319449E+03   -0.39901E-01   -0.54250E-01 29512   0.571E+00    0.300E+00
DAV:  12    -0.364184286249E+03   -0.79668E-02   -0.94770E-02 30760   0.242E+00    0.208E+00
DAV:  13    -0.364172728055E+03    0.11558E-01   -0.46642E-02 29304   0.219E+00    0.940E-01
DAV:  14    -0.364173278895E+03   -0.55084E-03   -0.21193E-02 30960   0.998E-01    0.249E-01
DAV:  15    -0.364172856627E+03    0.42227E-03   -0.30743E-03 30160   0.531E-01    0.172E-01
DAV:  16    -0.364173013591E+03   -0.15696E-03   -0.55819E-04 29824   0.169E-01    0.564E-02
DAV:  17    -0.364173028001E+03   -0.14410E-04   -0.21937E-04 28088   0.105E-01    0.270E-02
DAV:  18    -0.364173036152E+03   -0.81506E-05   -0.22900E-05 15048   0.646E-02
   1 F= -.36417304E+03 E0= -.36417304E+03  d E =-.398771E-18  mag=     1.9997

Ag3NO4, as DFT relaxed it:
P1; a 4.986, b 6.122, c 15.209, α 99.6, β 99.3, γ 90.1
Ag 0.065 0.889 0.697
Ag 0.077 0.411 0.988
Ag 0.664 0.708 0.308
Ag 0.557 0.673 0.092
Ag 0.100 0.440 0.201
Ag 0.093 0.939 0.200
Ag 0.623 0.389 0.697
Ag 0.898 0.910 0.988
Ag 0.088 0.480 0.409
Ag 0.315 0.980 0.409
Ag 0.524 0.173 0.092
Ag 0.639 0.208 0.308
N 0.512 0.802 0.570
N 0.208 0.572 0.833
N 0.050 0.302 0.570
N 0.612 0.073 0.833
O 0.257 0.907 0.082
O 0.966 0.619 0.837
O 0.317 0.614 0.769
O 0.934 0.972 0.319
O 0.632 0.755 0.643
O 0.348 0.484 0.895
O 0.283 0.274 0.550
O 0.866 0.380 0.518
O 0.816 0.408 0.084
O 0.440 0.115 0.769
O 0.859 0.119 0.837
O 0.380 0.471 0.319
O 0.002 0.255 0.644
O 0.533 0.984 0.895
O 0.259 0.773 0.550
O 0.645 0.880 0.518
Ag has 2 to 6 O at 2.06–2.70 Å; N has 3 O at 1.25–1.26 Å.

The relaxation of Ag3NO4 on the coarser k-mesh, printed by the script:
step   energy/eV  volume/Å³  force/(eV/Å)  pressure/GPa  cycles
   1  -361.25435    460.186        0.3742         0.038      11
   2  -361.25958    451.019        0.3344         0.672      11
   3  -361.29106    449.319        0.2211         0.352      11
   4  -361.29569     452.18        0.2116        -0.172      11
   5  -361.30772    454.559        0.1069        -0.403      11
   6  -361.31565    452.102        0.0742          0.05      10
   7  -361.31773    451.743        0.1147        -0.074      11
   8  -361.31836    452.167        0.0763        -0.126      11
   9  -361.31805    452.358        0.1335        -0.107      11
  10  -361.31587    452.618        0.1053        -0.074      11
  11  -361.31793    452.187         0.137        -0.086      12
  12  -361.31767    451.763        0.0931        -0.001      11
  13  -361.31906    452.015        0.0465        -0.091      10
  14   -361.3185    451.833        0.0508          -0.1      12
  15  -361.31893    451.567        0.0394        -0.054      12

VASP's OSZICAR for Ag3NO4, on the final 5×4×2 k-mesh:
       N       E                     dE             d eps       ncg     rms          rms(c)
DAV:   1    -0.362096680157E+03   -0.36210E+03   -0.95464E+00 13520   0.340E+01    0.443E+00
DAV:   2    -0.361504890783E+03    0.59179E+00   -0.23505E+00 14024   0.195E+01    0.213E+00
DAV:   3    -0.361414077690E+03    0.90813E-01   -0.72349E-01 15232   0.849E+00    0.104E+00
DAV:   4    -0.361395958306E+03    0.18119E-01   -0.18688E-01 14032   0.300E+00    0.494E-01
DAV:   5    -0.361379256878E+03    0.16701E-01   -0.26401E-02 14928   0.192E+00    0.230E-01
DAV:   6    -0.361379382144E+03   -0.12527E-03   -0.27440E-02 14360   0.104E+00    0.163E-01
DAV:   7    -0.361379518198E+03   -0.13605E-03   -0.49139E-03 13424   0.414E-01    0.975E-02
DAV:   8    -0.361379531630E+03   -0.13432E-04   -0.54727E-04 14248   0.147E-01    0.514E-02
DAV:   9    -0.361379553229E+03   -0.21599E-04   -0.10516E-04 10584   0.787E-02    0.130E-02
DAV:  10    -0.361379554686E+03   -0.14572E-05   -0.23360E-05  7128   0.506E-02
   1 F= -.36137955E+03 E0= -.36137955E+03  d E =-.311542E-18

AgN2O6, as DFT relaxed it:
P1; a 6.121, b 6.128, c 7.380, α 109.1, β 109.6, γ 93.9
Ag 0.192 0.296 0.562
Ag 0.818 0.672 0.061
N 0.736 0.358 0.646
N 0.521 0.172 0.052
N 0.131 0.754 0.478
N 0.318 0.969 0.073
O 0.952 0.436 0.753
O 0.264 0.830 0.661
O 0.061 0.897 0.386
O 0.628 0.730 0.477
O 0.054 0.538 0.371
O 0.759 0.862 0.649
O 0.593 0.428 0.738
O 0.696 0.104 0.043
O 0.387 0.795 0.084
O 0.141 0.037 0.073
O 0.658 0.224 0.465
O 0.452 0.348 0.051
Ag has 4 O at 2.24–2.68 Å; N has 2 or 3 O at 1.19–1.29 Å; O–O contacts of 1.21 Å.

The relaxation of AgN2O6 on the coarser k-mesh, printed by the script:
step   energy/eV  volume/Å³  force/(eV/Å)  pressure/GPa  cycles
   1  -146.99163    252.035        0.4903        -0.133      19
   2  -147.00205    247.026        0.5013         0.322      11
   3  -147.03289    244.564        0.0582         0.073      11
   4   -147.0317    244.706        0.2284        -0.378      11
   5     -147.04    245.234        0.0697        -0.152      12
   6  -147.04038    244.293        0.3676        -0.513      11
   7  -147.04384    243.638        0.1876        -0.254      11
   8  -147.03405    240.769        0.5989        -0.496      13
   9  -147.04648     242.65        0.0426        -0.152      12
  10  -147.04587    241.722        0.2432        -0.169      11
  11  -147.04736    242.404        0.0429         -0.11      11
  12   -147.0475    242.622        0.0735        -0.188      12
  13  -147.04799     242.47        0.0383          -0.2      12
  14  -147.04793    241.943        0.0331        -0.099      11
  15  -147.04793    241.507        0.0185        -0.056      11

VASP's OSZICAR for AgN2O6, on the final 4×4×4 k-mesh:
       N       E                     dE             d eps       ncg     rms          rms(c)
DAV:   1     0.201967569799E+04    0.20197E+04   -0.76442E+04 13848   0.174E+03
DAV:   2     0.312149598441E+02   -0.19885E+04   -0.18314E+04 16456   0.932E+02
DAV:   3    -0.197331681142E+03   -0.22855E+03   -0.21938E+03 19984   0.293E+02
DAV:   4    -0.209499767332E+03   -0.12168E+02   -0.11729E+02 21128   0.855E+01
DAV:   5    -0.210187763414E+03   -0.68800E+00   -0.67846E+00 21376   0.146E+01
DAV:   6    -0.210232586288E+03   -0.44823E-01   -0.44608E-01 20736   0.432E+00    0.311E+01
DAV:   7    -0.148602248718E+03    0.61630E+02   -0.59475E+01 19944   0.514E+01    0.162E+01
DAV:   8    -0.147738467490E+03    0.86378E+00   -0.46594E+00 18928   0.157E+01    0.114E+01
DAV:   9    -0.146999529343E+03    0.73894E+00   -0.43686E+00 19384   0.175E+01    0.542E+00
DAV:  10    -0.147031316887E+03   -0.31788E-01   -0.56697E-01 20280   0.626E+00    0.292E+00
DAV:  11    -0.147046773274E+03   -0.15456E-01   -0.13537E-01 20800   0.319E+00    0.928E-01
DAV:  12    -0.147046775102E+03   -0.18275E-05   -0.35113E-02 18968   0.219E+00    0.352E-01
DAV:  13    -0.147047549121E+03   -0.77402E-03   -0.79478E-03 20024   0.784E-01    0.185E-01
DAV:  14    -0.147047740483E+03   -0.19136E-03   -0.15107E-03 21504   0.452E-01    0.102E-01
DAV:  15    -0.147047784405E+03   -0.43922E-04   -0.41059E-04 21096   0.205E-01    0.603E-02
DAV:  16    -0.147047837577E+03   -0.53172E-04   -0.28653E-04 18864   0.143E-01    0.249E-02
DAV:  17    -0.147047846816E+03   -0.92392E-05   -0.54350E-05 17872   0.669E-02    0.141E-02
DAV:  18    -0.147047848948E+03   -0.21319E-05   -0.12820E-05 11688   0.372E-02
   1 F= -.14704785E+03 E0= -.14704785E+03  d E =-.100763E-99  mag=     2.0000

O, as DFT relaxed it:
C2/m; a 5.628, b 3.272, c 4.215, α 90.0, β 121.6, γ 90.0
O 4i 0.521 0.500 0.156
O–O contacts of 1.21 Å.

The relaxation of O on the coarser k-mesh, printed by the script:
step  energy/eV  volume/Å³  force/(eV/Å)  pressure/GPa  cycles
   1    -11.602     37.096        1.6861          -3.3      19
   2   -11.6032     36.359        1.6812        -3.323      12
   3   -11.6108     32.084        1.4125         -2.62      13
   4  -11.61164     31.813        1.3278         3.004      12
   5  -11.62405     36.474        0.3525        -0.935      14
   6  -11.62739     34.811        0.1658        -0.515      12
   7  -11.62689     31.366        0.0635          0.44      13
   8  -11.63092     33.064        0.2554        -0.515      13
   9  -11.63252     32.194          0.31        -0.506      11
  10  -11.63317      32.34        0.2846         0.635      12
  11  -11.63546     32.888        0.1296        -0.302      12
  12  -11.63578     32.996        0.1049        -0.259      11
  13  -11.63597     33.188        0.0408        -0.013      12
  14  -11.63599     33.132        0.0681        -0.212      12
  15  -11.63602     33.067        0.0033        -0.077      12

VASP's OSZICAR for O, on the final 13×12×9 k-mesh:
       N       E                     dE             d eps       ncg     rms          rms(c)
DAV:   1     0.924235647541E+02    0.92424E+02   -0.62849E+03 53452   0.767E+02
DAV:   2    -0.907791210461E+01   -0.10150E+03   -0.86574E+02 66642   0.289E+02
DAV:   3    -0.157691580468E+02   -0.66912E+01   -0.65895E+01 77135   0.691E+01
DAV:   4    -0.158821617961E+02   -0.11300E+00   -0.11291E+00 70098   0.115E+01
DAV:   5    -0.158847938028E+02   -0.26320E-02   -0.26316E-02 74327   0.192E+00
DAV:   6    -0.158848736422E+02   -0.79839E-04   -0.79832E-04 71868   0.349E-01    0.607E+00
DAV:   7    -0.115517172039E+02    0.43332E+01   -0.76151E-01 62070   0.124E+01    0.411E+00
DAV:   8    -0.116418191505E+02   -0.90102E-01   -0.29687E-01 72993   0.553E+00    0.193E+00
DAV:   9    -0.116138669976E+02    0.27952E-01   -0.87754E-02 82262   0.281E+00    0.983E-01
DAV:  10    -0.116348088133E+02   -0.20942E-01   -0.29323E-02 63256   0.196E+00    0.320E-01
DAV:  11    -0.116356508502E+02   -0.84204E-03   -0.21245E-03 70067   0.524E-01    0.127E-01
DAV:  12    -0.116357506464E+02   -0.99796E-04   -0.32597E-04 62289   0.226E-01    0.687E-02
DAV:  13    -0.116358714307E+02   -0.12078E-03   -0.10593E-04 60684   0.107E-01    0.123E-02
DAV:  14    -0.116358758761E+02   -0.44454E-05   -0.63748E-06 76452   0.201E-02    0.783E-03
DAV:  15    -0.116358775568E+02   -0.16807E-05   -0.58867E-06 61994   0.245E-02    0.395E-03
DAV:  16    -0.116358774817E+02    0.75140E-07   -0.82432E-07 63200   0.829E-03
   1 F= -.11635877E+02 E0= -.11635877E+02  d E =-.855433E-19  mag=     2.0000

Ag2O, as DFT relaxed it:
Pn-3m (origin choice 1); a 4.728, b 4.728, c 4.728, α 90.0, β 90.0, γ 90.0
Ag 4c 0.250 0.250 0.750
O 2a 0.000 0.000 0.000
Ag has 2 O at 2.05 Å.

The relaxation of Ag2O on the coarser k-mesh, printed by the script:
step  energy/eV  volume/Å³  force/(eV/Å)  pressure/GPa  cycles
   1  -87.39043    108.098             0        -1.761       8
   2  -87.40432    105.951             0        -0.073      11
   3  -87.40377    105.719             0         0.078      12

VASP's OSZICAR for Ag2O, on the final 5×5×5 k-mesh:
       N       E                     dE             d eps       ncg     rms          rms(c)
DAV:   1    -0.874570141057E+02   -0.87457E+02   -0.18043E+00  1808   0.119E+01    0.171E+00
DAV:   2    -0.874097896779E+02    0.47224E-01   -0.22525E-01  2240   0.455E+00    0.825E-01
DAV:   3    -0.874086753813E+02    0.11143E-02   -0.39558E-03  1776   0.664E-01    0.451E-01
DAV:   4    -0.874074281980E+02    0.12472E-02   -0.25611E-03  2000   0.520E-01    0.476E-02
DAV:   5    -0.874074503827E+02   -0.22185E-04   -0.91728E-05  2048   0.875E-02    0.243E-02
DAV:   6    -0.874074695376E+02   -0.19155E-04   -0.16539E-05  2064   0.292E-02    0.368E-03
DAV:   7    -0.874074690802E+02    0.45745E-06   -0.76177E-07  1056   0.951E-03
   1 F= -.87407469E+02 E0= -.87407469E+02  d E =-.153070E-10

N2O5, as DFT relaxed it:
P63/mmc; a 5.360, b 5.360, c 6.370, α 90.0, β 90.0, γ 120.0
N 2d 0.667 0.333 0.250
N 2b 0.000 0.000 0.750
O 4f 0.333 0.667 0.574
O 6h 0.865 0.730 0.750
N has 2 or 3 O at 1.12–1.25 Å.

The relaxation of N2O5 on the coarser k-mesh, printed by the script:
step  energy/eV  volume/Å³  force/(eV/Å)  pressure/GPa  cycles
   1  -95.95994    163.507        0.3128        -0.392       7
   2  -95.96674    160.258         0.346         0.151       9
   3  -95.97534    158.783        0.1273         0.027      10
   4  -95.97852    158.462         0.018        -0.157      10

VASP's OSZICAR for N2O5, on the final 5×5×4 k-mesh:
       N       E                     dE             d eps       ncg     rms          rms(c)
DAV:   1    -0.960063178358E+02   -0.96006E+02   -0.18201E+00  2260   0.205E+01    0.146E+00
DAV:   2    -0.959782168328E+02    0.28101E-01   -0.14512E-01  2752   0.428E+00    0.604E-01
DAV:   3    -0.959781100347E+02    0.10680E-03   -0.18935E-02  2780   0.955E-01    0.294E-01
DAV:   4    -0.959783160209E+02   -0.20599E-03   -0.12727E-03  2968   0.371E-01    0.119E-01
DAV:   5    -0.959784226180E+02   -0.10660E-03   -0.14904E-04  2672   0.104E-01    0.346E-02
DAV:   6    -0.959784396620E+02   -0.17044E-04   -0.42434E-05  2648   0.593E-02    0.883E-03
DAV:   7    -0.959784408283E+02   -0.11663E-05   -0.25339E-06  1440   0.208E-02
   1 F= -.95978441E+02 E0= -.95978441E+02  d E =-.536663E-13

N, as DFT relaxed it:
P42/mnm; a 3.963, b 3.963, c 5.140, α 90.0, β 90.0, γ 90.0
N 4f 0.902 0.902 0.000
N has 1 neighbours at 1.10 Å.

The relaxation of N on the coarser k-mesh, printed by the script:
step  energy/eV  volume/Å³  force/(eV/Å)  pressure/GPa  cycles
   1  -36.09055     89.163        0.7985          0.74       8
   2   -36.0929     87.388        0.8177         0.817       9
   3  -36.09998     82.655        0.3877         0.419       8
   4  -36.10111     82.069        0.0048        -0.115       8
   5  -36.10132     81.142        0.0217        -0.126       8
   6  -36.10168     80.093        0.0029        -0.033       7
   7  -36.10164     80.718        0.0047        -0.097       9

VASP's OSZICAR for N, on the final 8×8×7 k-mesh:
       N       E                     dE             d eps       ncg     rms          rms(c)
DAV:   1    -0.361053631932E+02   -0.36105E+02   -0.62533E-01  2880   0.129E+01    0.654E-01
DAV:   2    -0.361016075842E+02    0.37556E-02   -0.13183E-02  3856   0.107E+00    0.344E-01
DAV:   3    -0.361016013584E+02    0.62258E-05   -0.34395E-03  4232   0.624E-01    0.723E-02
DAV:   4    -0.361016443122E+02   -0.42954E-04   -0.12937E-04  4576   0.113E-01    0.242E-02
DAV:   5    -0.361016557763E+02   -0.11464E-04   -0.96922E-06  3792   0.270E-02    0.373E-03
DAV:   6    -0.361016569984E+02   -0.12221E-05   -0.75123E-07  3240   0.107E-02    0.120E-03
DAV:   7    -0.361016577201E+02   -0.72174E-06   -0.36363E-07  3216   0.700E-03
   1 F= -.36101658E+02 E0= -.36101658E+02  d E =-.258984E-11

The lowest states of the two searches for AgNO3, in the potential:
group  atoms  Å³/atom  meV/atom
R3c       10    12.32       0.0
R3c       10    12.32       0.0
Cc        30    12.35       3.2
R3c       20    12.36       3.6
Pc        10    12.34       4.9
Pc        10    12.35       4.9
P1        30    12.38       5.1
P21/c     20    12.39       5.4
P21/c     20    12.39       5.4
P1        10    12.35       6.2
P2/c      10    12.39       6.3
R3        20    12.37       6.4

The lowest of them:
R3c; a 5.142, b 5.142, c 16.137, α 90.0, β 90.0, γ 120.0
Ag 6a 0.333 0.667 0.247
N 6a 0.667 0.333 0.129
O 18b 0.802 0.074 0.295
Ag has 6 O at 2.40–2.63 Å; N has 3 O at 1.25 Å.

The lowest states of the two searches for AgN2O6, in the potential:
group  atoms  Å³/atom  meV/atom
P1        18    14.00       0.0
P21/c     18    12.05       2.4
P21/c     18    12.05       2.4
P1        18    13.31       7.0
P1        18    13.12       8.4
P1        18    12.52       9.5
P-1       18    12.55       9.7
P-1       18    12.55       9.7
P1        18    13.57      10.2
P1        36    13.47      10.4
P1        18    14.07      11.9
P1        18    12.89      12.5

The lowest of them:
P1; a 6.151, b 6.157, c 7.748, α 110.7, β 111.2, γ 91.4
Ag 0.184 0.303 0.562
Ag 0.856 0.636 0.062
N 0.725 0.361 0.647
N 0.524 0.163 0.059
N 0.129 0.763 0.477
N 0.328 0.966 0.066
O 0.943 0.430 0.748
O 0.246 0.846 0.659
O 0.069 0.898 0.381
O 0.620 0.747 0.477
O 0.061 0.546 0.377
O 0.742 0.872 0.649
O 0.591 0.421 0.744
O 0.701 0.092 0.054
O 0.401 0.790 0.072
O 0.149 0.035 0.063
O 0.640 0.243 0.466
O 0.453 0.341 0.060
Ag has 4 O at 2.27–2.57 Å; N has 2 or 3 O at 1.19–1.28 Å; O–O contacts of 1.21 Å.

The lowest of them:
P21; a 4.726, b 10.948, c 7.097, α 90.0, β 105.2, γ 90.0
Ag 2a 0.183 0.476 0.534
Ag 2a 0.155 0.195 0.028
N 2a 0.529 0.755 0.589
N 2a 0.941 0.430 0.888
N 2a 0.636 0.568 0.247
O 2a 0.466 0.792 0.420
O 2a 0.136 0.360 0.854
O 2a 0.082 0.034 0.195
O 2a 0.575 0.098 0.886
O 2a 0.378 0.008 0.609
O 2a 0.374 0.686 0.657
O 2a 0.895 0.601 0.239
O 2a 0.213 0.899 0.008
O 2a 0.224 0.292 0.296
Ag has 4 or 8 O at 2.12–2.67 Å; N has 3 O at 1.21–1.30 Å.

The lowest states of the two searches for AgNO2, in the potential:
group  atoms  Å³/atom  meV/atom
Imm2       4    13.72       0.0
Imm2       4    13.72       0.0
C2         4    13.69       0.0
C2         4    13.58       0.0
C2         4    13.58       0.0
C2         4    13.67       0.0
C2         4    13.63       0.0
C2         4    13.63       0.0
C2         4    13.51       0.0
C2         4    13.50       0.0
C2        16    13.56       1.2
C2        16    13.57       1.2

The lowest of them:
Imm2; a 3.418, b 6.259, c 5.129, α 90.0, β 90.0, γ 90.0
Ag 2a 0.000 0.000 0.951
N 2a 0.000 0.000 0.396
O 4d 0.000 0.168 0.527
Ag has 6 O at 2.42–2.72 Å; N has 2 O at 1.25 Å.

The lowest states of the two searches for Ag3NO4, in the potential:
group  atoms  Å³/atom  meV/atom
Cc        32    14.38       0.0
P1        32    14.49       1.6
P1        32    14.47       1.6
P1        64    14.46       1.6
P1        64    14.11       2.0
P1        32    14.12       2.0
Pca21     32    14.03      12.6
P1        48    14.12      13.5
Cmc21     32    14.16      14.4
P21       16    14.14      14.9
P1        48    14.17      15.1
Pmn21     32    14.20      15.8

The lowest of them:
P1; a 4.919, b 6.154, c 15.517, α 97.1, β 99.1, γ 90.0
Ag 0.069 0.873 0.696
Ag 0.064 0.415 0.987
Ag 0.660 0.719 0.309
Ag 0.551 0.670 0.091
Ag 0.099 0.444 0.200
Ag 0.093 0.944 0.200
Ag 0.617 0.373 0.696
Ag 0.914 0.915 0.987
Ag 0.101 0.478 0.410
Ag 0.301 0.978 0.410
Ag 0.532 0.170 0.091
Ag 0.641 0.218 0.309
N 0.509 0.805 0.569
N 0.217 0.568 0.835
N 0.050 0.305 0.569
N 0.607 0.068 0.835
O 0.261 0.911 0.086
O 0.979 0.631 0.840
O 0.329 0.604 0.771
O 0.930 0.977 0.316
O 0.626 0.759 0.642
O 0.348 0.469 0.895
O 0.284 0.272 0.549
O 0.866 0.385 0.518
O 0.817 0.411 0.086
O 0.431 0.104 0.771
O 0.850 0.131 0.840
O 0.377 0.477 0.316
O 0.005 0.259 0.642
O 0.536 0.969 0.895
O 0.254 0.772 0.548
O 0.642 0.885 0.518
Ag has 2 or 5 O at 2.06–2.62 Å; N has 3 O at 1.24–1.26 Å.

The lowest states of the two searches for In2AgN7O21, in the potential:
group  atoms  Å³/atom  meV/atom
P1        62    13.49       0.0
P1        62    14.69      17.6
P1        62    13.99      29.1
P1        62    14.17      30.6
P1        62    14.28      32.2
P1        62    14.35      34.4
P1        62    15.89      37.4
P1        62    15.72      38.2
P1        62    15.34      46.4
P1        62    15.48      47.0
P1        62    15.21      49.9
P1        62    16.14      51.4

The lowest of them:
P1; a 6.768, b 10.012, c 13.753, α 70.6, β 76.7, γ 74.5
In 0.770 0.412 0.159
In 0.778 0.820 0.685
In 0.959 0.268 0.905
In 0.073 0.822 0.335
Ag 0.377 0.911 0.014
Ag 0.599 0.180 0.121
N 0.114 0.579 0.990
N 0.754 0.776 0.275
N 0.559 0.878 0.858
N 0.851 0.956 0.021
N 0.001 0.095 0.785
N 0.694 0.962 0.475
N 0.438 0.653 0.206
N 0.333 0.301 0.916
N 0.182 0.134 0.203
N 0.884 0.503 0.711
N 0.163 0.787 0.714
N 0.979 0.436 0.288
N 0.340 0.721 0.465
N 0.268 0.604 0.985
O 0.604 0.754 0.848
O 0.548 0.633 0.122
O 0.292 0.768 0.196
O 0.599 0.965 0.567
O 0.528 0.305 0.208
O 0.494 0.325 0.923
O 0.268 0.186 0.972
O 0.663 0.022 0.040
O 0.843 0.883 0.230
O 0.886 0.840 0.005
O 0.831 0.161 0.826
O 0.368 0.063 0.204
O 0.336 0.841 0.390
O 0.205 0.650 0.469
O 0.949 0.552 0.993
O 0.831 0.693 0.353
O 0.457 0.302 0.461
O 0.804 0.302 0.045
O 0.989 0.151 0.513
O 0.210 0.392 0.856
O 0.467 0.569 0.290
O 0.461 0.682 0.526
O 0.878 0.883 0.473
O 0.667 0.338 0.614
O 0.960 0.525 0.195
O 0.034 0.727 0.787
O 0.340 0.777 0.722
O 0.095 0.444 0.339
O 0.824 0.626 0.646
O 0.143 0.263 0.156
O 0.039 0.067 0.250
O 0.814 0.487 0.807
O 0.090 0.861 0.628
O 0.323 0.291 0.537
O 0.866 0.342 0.318
O 0.141 0.117 0.453
O 0.155 0.121 0.804
O 0.000 0.407 0.679
O 0.536 0.379 0.679
O 0.616 0.028 0.399
O 0.993 0.018 0.018
O 0.621 0.973 0.779
In has 5 to 7 O at 2.05–2.45 Å; Ag has 4 or 5 O at 1.91–2.76 Å; N has 0 to 3 O at 1.19–1.31 Å; N–N contacts of 1.12 Å; O–O contacts of 1.21 Å.

The lowest states of the two searches for InAgN5O15, in the potential:
group  atoms  Å³/atom  meV/atom
P1        44    12.98       0.0
P1        44    12.85       4.2
P1        44    13.69       6.2
P1        44    13.64       6.4
P1        44    13.20       7.1
P1        44    12.97       7.8
P1        44    13.11       8.8
P1        44    13.68      11.1
P1        44    13.66      11.3
P1        22    12.09      12.7
P1        22    11.90      16.9
P1        22    13.10      17.4

The lowest of them:
P1; a 7.075, b 7.345, c 12.707, α 99.4, β 96.6, γ 116.2
In 0.013 0.931 0.264
In 0.601 0.434 0.731
Ag 0.258 0.734 0.636
Ag 0.238 0.359 0.989
N 0.632 0.802 0.824
N 0.588 0.738 0.133
N 0.965 0.846 0.464
N 0.011 0.546 0.819
N 0.104 0.976 0.064
N 0.156 0.374 0.419
N 0.180 0.225 0.731
N 0.718 0.275 0.364
N 0.267 0.755 0.284
N 0.584 0.133 0.573
O 0.018 0.797 0.082
O 0.518 0.096 0.661
O 0.135 0.005 0.974
O 0.244 0.299 0.651
O 0.334 0.258 0.810
O 0.195 0.587 0.856
O 0.577 0.717 0.719
O 0.418 0.709 0.077
O 0.937 0.786 0.548
O 0.672 0.693 0.882
O 0.968 0.628 0.744
O 0.147 0.975 0.452
O 0.809 0.780 0.382
O 0.062 0.655 0.271
O 0.641 0.967 0.860
O 0.653 0.323 0.567
O 0.157 0.130 0.145
O 0.583 0.000 0.504
O 0.728 0.927 0.180
O 0.629 0.595 0.146
O 0.380 0.675 0.298
O 0.337 0.400 0.444
O 0.994 0.134 0.736
O 0.816 0.293 0.074
O 0.018 0.227 0.337
O 0.341 0.948 0.280
O 0.685 0.361 0.311
O 0.621 0.208 0.055
O 0.851 0.418 0.849
O 0.083 0.484 0.468
In has 8 O at 2.15–2.38 Å; Ag has 5 O at 2.30–2.75 Å; N has 1 or 3 O at 1.07–1.32 Å; O–O contacts of 1.21 Å.

The lowest states of the two searches for InAg3N4O13, in the potential:
group  atoms  Å³/atom  meV/atom
P1        63    13.59       0.0
P1        63    13.49       0.6
P1        63    13.49       0.6
P1        42    12.49       0.9
P1        63    13.51       1.0
P1        42    13.07       1.1
P1        42    12.62       1.4
P1        63    13.29       1.5
P1        63    13.14       3.0
P1        42    12.63       3.3
P1        42    14.34       3.3
P1        42    13.13       4.0

The lowest of them:
P1; a 8.995, b 10.114, c 11.043, α 88.8, β 72.7, γ 64.1
In 0.053 0.544 0.355
In 0.978 0.930 0.317
In 0.915 0.268 0.476
Ag 0.701 0.131 0.008
Ag 0.031 0.239 0.152
Ag 0.493 0.018 0.784
Ag 0.050 0.525 0.807
Ag 0.967 0.905 0.739
Ag 0.666 0.530 0.313
Ag 0.770 0.769 0.204
Ag 0.429 0.615 0.023
Ag 0.413 0.817 0.642
N 0.382 0.416 0.368
N 0.847 0.709 0.612
N 0.596 0.857 0.012
N 0.045 0.896 0.051
N 0.274 0.825 0.413
N 0.638 0.010 0.485
N 0.332 0.325 0.101
N 0.087 0.115 0.860
N 0.110 0.281 0.612
N 0.692 0.233 0.686
N 0.792 0.491 0.016
N 0.317 0.609 0.800
O 0.285 0.352 0.385
O 0.803 0.778 0.719
O 0.955 0.384 0.632
O 0.901 0.440 0.375
O 0.528 0.355 0.378
O 0.741 0.705 0.566
O 0.166 0.841 0.100
O 0.359 0.201 0.062
O 0.935 0.452 0.034
O 0.279 0.538 0.887
O 0.667 0.483 0.101
O 0.066 0.862 0.940
O 0.010 0.642 0.549
O 0.266 0.818 0.302
O 0.503 0.024 0.568
O 0.320 0.547 0.339
O 0.958 0.742 0.292
O 0.420 0.770 0.430
O 0.647 0.021 0.371
O 0.188 0.119 0.914
O 0.770 0.540 0.915
O 0.581 0.794 0.112
O 0.897 0.989 0.126
O 0.490 0.879 0.955
O 0.145 0.031 0.757
O 0.773 0.983 0.516
O 0.161 0.175 0.527
O 0.587 0.220 0.780
O 0.136 0.886 0.504
O 0.969 0.129 0.326
O 0.201 0.287 0.672
O 0.645 0.332 0.615
O 0.431 0.650 0.794
O 0.718 0.892 0.973
O 0.457 0.354 0.093
O 0.927 0.195 0.907
O 0.178 0.425 0.150
O 0.237 0.641 0.719
O 0.853 0.147 0.655
In has 4 or 6 O at 1.98–2.37 Å; Ag has 2 to 6 O at 2.11–2.71 Å; N has 3 O at 1.22–1.28 Å.

The lowest states of the two searches for In2AgN5O16, in the potential:
group  atoms  Å³/atom  meV/atom
P1        48    13.28       0.0
P1        48    13.34       0.8
P1        48    13.31       0.9
P1        24    12.38       1.4
P1        48    13.32       1.7
P1        24    13.43       5.4
P1        48    12.63       5.7
P1        48    12.62       6.9
P1        24    13.13       9.0
P1        24    13.00      10.3
P1        24    12.94      10.9
P1        24    13.60      11.6

The lowest of them:
P1; a 7.577, b 8.274, c 10.770, α 100.1, β 106.2, γ 90.2
In 0.906 0.393 0.662
In 0.789 0.164 0.337
In 0.778 0.736 0.877
In 0.565 0.661 0.548
Ag 0.254 0.470 0.082
Ag 0.179 0.055 0.528
N 0.486 0.273 0.454
N 0.655 0.639 0.057
N 0.128 0.821 0.005
N 0.058 0.223 0.229
N 0.533 0.200 0.121
N 0.481 0.917 0.789
N 0.810 0.255 0.842
N 0.243 0.543 0.655
N 0.766 0.802 0.415
N 0.263 0.718 0.362
O 0.523 0.137 0.401
O 0.610 0.392 0.481
O 0.571 0.610 0.132
O 0.625 0.071 0.138
O 0.629 0.551 0.941
O 0.072 0.667 0.972
O 0.786 0.654 0.406
O 0.773 0.758 0.086
O 0.278 0.868 0.074
O 0.951 0.335 0.253
O 0.568 0.316 0.220
O 0.341 0.298 0.479
O 0.135 0.739 0.274
O 0.181 0.245 0.180
O 0.948 0.219 0.523
O 0.006 0.919 0.956
O 0.514 0.866 0.894
O 0.606 0.889 0.727
O 0.775 0.195 0.927
O 0.373 0.601 0.350
O 0.699 0.249 0.728
O 0.203 0.478 0.742
O 0.030 0.085 0.259
O 0.967 0.333 0.861
O 0.411 0.586 0.677
O 0.674 0.870 0.491
O 0.308 0.809 0.477
O 0.343 0.986 0.745
O 0.422 0.210 0.018
O 0.832 0.888 0.353
O 0.790 0.613 0.696
O 0.125 0.563 0.557
In has 5 or 7 O at 1.99–2.40 Å; Ag has 4 or 7 O at 2.21–2.87 Å; N has 3 O at 1.19–1.30 Å.
